# Excerpts of the magnetic runs: CrGaPRu3O9 (part 1 of 3)

The nominal charges in CrGaPRu3O9 are Cr +3, Ga +3, P +3, Ru +3 and O -2.

Starting structure, polymorph F1 (state F1-1), as r²SCAN+rVV10 relaxed it
atoms  volume (Å³ an atom)
30     10.082

Our DFT code, linear response in r²SCAN+U, polymorph F1, in a first state, with U in = Cr 4.0 eV, Ru 4.0 eV, cell repeated 2×1×1
Crystal: 60 atoms, lattice volume = 604.907 Å³
Cr (atom 20 and its equivalents): n₀ = 4.2086, χ₀ = -0.1987 eV⁻¹, χ = -0.1148 eV⁻¹, U = 3.679 eV
Ru (atom 24 and its equivalents): n₀ = 6.3911, χ₀ = -0.3084 eV⁻¹, χ = -0.1385 eV⁻¹, U = 3.962 eV
Ru (atom 26 and its equivalents): n₀ = 6.3463, χ₀ = -0.2774 eV⁻¹, χ = -0.1396 eV⁻¹, U = 3.534 eV
Ru (atom 28 and its equivalents): n₀ = 6.5923, χ₀ = -0.2872 eV⁻¹, χ = -0.1352 eV⁻¹, U = 3.912 eV

Our DFT code, linear response in r²SCAN+U, polymorph F1, in the lowest state of the search below, with U in = Cr 3.68 eV, Ru 3.8 eV, cell repeated 2×1×1
Crystal: 60 atoms, lattice volume = 604.907 Å³
Cr (atom 20 and its equivalents): n₀ = 4.2133, χ₀ = -0.1993 eV⁻¹, χ = -0.1151 eV⁻¹, U = 3.664 eV
Ru (atom 24 and its equivalents): n₀ = 6.5372, χ₀ = -0.4389 eV⁻¹, χ = -0.1496 eV⁻¹, U = 4.245 eV
Ru (atom 26 and its equivalents): n₀ = 6.5751, χ₀ = -0.4305 eV⁻¹, χ = -0.1488 eV⁻¹, U = 4.234 eV
Ru (atom 28 and its equivalents): n₀ = 6.5823, χ₀ = -0.2995 eV⁻¹, χ = -0.1376 eV⁻¹, U = 3.919 eV

U by element, polymorph F1. The U used comes from the state before the last search, as the mean over that element's sites, and the last column is how far it moves when recalculated in that search's lowest state
element  U used (eV)  from             change (eV)
Cr       3.68         linear response  -0.02
Ru       3.8          linear response  0.33

Occupation-matrix control in r²SCAN+U, polymorph F1, Cr with 3 electrons: 12 of 12 starts converged (the shell has 10 high-spin fillings), and the lowest 10 are listed
start                  above lowest (eV an ion)  gap (eV)  moments (μB)
↑ xz yz, ↓ xz          0.0000                    1.68      O |m| 0.00 to 0.10 Cr +2.37,+2.37 Ru |m| 0.52 to 0.80
↑ xz yz xy, ↓ none     1.0542                    0.70      Cr +2.37,+2.37 Ru |m| 0.66 to 1.75
↑ xz yz x2-y2, ↓ none  1.0542                    0.70      Cr +2.37,+2.37 Ru |m| 0.66 to 1.75
↑ xz x2-y2 xy, ↓ none  1.0542                    0.70      Cr +2.37,+2.37 Ru |m| 0.66 to 1.75
↑ z2 xz x2-y2, ↓ none  1.0542                    0.70      Cr +2.37,+2.37 Ru |m| 0.66 to 1.75
↑ z2 xz yz, ↓ none     1.0543                    0.70      Cr +2.37,+2.37 Ru |m| 0.66 to 1.75
↑ z2 xz xy, ↓ none     1.0543                    0.70      Cr +2.37,+2.37 Ru |m| 0.66 to 1.75
↑ z2 yz xy, ↓ none     1.0543                    0.70      Cr +2.37,+2.37 Ru |m| 0.66 to 1.75
↑ yz x2-y2 xy, ↓ none  1.0543                    0.70      Cr +2.37,+2.37 Ru |m| 0.66 to 1.75
↑ z2 x2-y2 xy, ↓ none  1.0543                    0.70      Cr +2.37,+2.37 Ru |m| 0.66 to 1.75

Occupation-matrix control in r²SCAN+U, polymorph F1, Ru with 5 electrons: 5 of 5 starts converged (the shell has 1 high-spin filling), and the lowest 5 are listed
start                        above lowest (eV an ion)  gap (eV)  moments (μB)
↑ xz yz xy, ↓ yz xy          0.0000                    1.80      Cr +2.37,+2.37 Ru |m| 0.51 to 0.81
↑ xz yz xy, ↓ xz xy          0.0000                    1.80      Cr +2.37,+2.37 Ru |m| 0.51 to 0.81
↑ z2 xz yz xy, ↓ xy          0.3720                    1.08      O |m| 0.00 to 0.13 Cr +2.37,+2.37 Ru |m| 0.55 to 2.01
↑ z2 xz yz xy, ↓ yz          0.3766                    0.58      O |m| 0.00 to 0.10 Cr +2.37,+2.37 Ru |m| 0.67 to 1.74
↑ z2 xz yz x2-y2 xy, ↓ none  0.6864                    0.46      O |m| 0.01 to 0.24 Cr +2.37,+2.37 Ru |m| 0.69 to 2.80

U-ramping in r²SCAN+U, polymorph F1
share of U  E (eV)        gap (eV)
0           -61442.68028  0.387
0.1         -61440.58349  0.537
0.2         -61438.51295  0.636
0.4         -61434.4407   0.792
0.6         -61430.44909  0.91
0.8         -61426.52893  1.002
1           -61422.6754   1.063

The routes to the ground state at that U, polymorph F1. Each is named for its start, which the run is free to leave. The fillings tried have the nominal charge's count of electrons, or one within an electron of it. Where none of them beat the state that the search began with, an element's lowest filling is that state's
route                          E (eV)        gap (eV)  moments (μB)
lowest of all                  -61423.19625  1.998     Cr +2.37,+2.37 Ru +0.46,+0.46,-0.46,-0.46,-0.60,-0.60
each element's lowest filling  -61422.27274  1.803     Cr +2.37,+2.37 Ru +0.81,+0.81,+0.51,+0.51,+0.65,+0.65
Our code's search              -61423.19625  1.998     Cr +2.37,+2.37 Ru +0.46,+0.46,-0.46,-0.46,-0.60,-0.60
U-ramping                      -61422.6754   1.063     Cr +2.37,+2.37 Ru +0.01,+0.01,+0.01,+0.01,+0.64,+0.64

Unlike fillings after relaxation of the cell and atoms in r²SCAN+U+D4, polymorph F1. The spin orders are calculated on filling 1
state      atoms  volume (Å³ an atom)  space group  E (eV)        gap (eV)  moments (μB)
filling 1  30     10.257               P-1          -61426.49092  1.2       Cr +2.37,+2.37 Ru +0.01,+0.01,+0.01,+0.01,+0.64,+0.64
filling 2  30     10.722               P-1          -61424.8806   1.317     O |m| 0.00 to 0.27 Cr +2.42,+2.42 Ru +1.10,+1.10,+2.89,+2.89,+0.70,+0.70

The same in HSE06+D4, polymorph F1
state      E (eV)        gap (eV)  moments (μB)
filling 1  -61331.75339  1.743     Cr +2.36,+2.36 Ru +0.00,+0.00,+0.01,+0.01,+0.61,+0.61
filling 2  -61327.59472  1.49      O |m| 0.01 to 0.32 Cr +2.41,+2.41 Ru +0.94,+0.94,+2.97,+2.97,+0.67,+0.67

The primitive cell to which the supercells and wavevectors below refer, and its spins, polymorph F1
a =   5.7958  -0.0145  -0.0036  (Å; length 5.796)
b =   2.7476   6.4342  -0.0207  (Å; length 6.996)
c =   1.5113   2.7441   8.2337  (Å; length 8.810)
element  fractional position   moment (μB)
Cr       0.7585 0.4985 0.4944  +2.38
Cr       0.2418 0.5022 0.5050  +2.38
Ru       0.8521 0.5007 0.8588  +0.64
Ru       0.1482 0.5000 0.1406  +0.64
The search's lowest state had opposed moments. At least one of them, on Ru, is too small in this relaxed state to count among these spins, so every order below may lie above a state that keeps it.

Collinear spin orders in r²SCAN+U, polymorph F1: the lowest 14 of 46, each against parallel spins in its own supercell (rows of the matrix on the primitive cell)
supercell    spins     above parallel (meV a primitive cell)  gap (eV)
200/010/001  udduduud  -187.221                               1.50
101/011/002  udduduud  -186.802                               1.52
101/010/002  udduduud  -186.394                               1.49
110/020/001  udduduud  -186.334                               1.52
100/010/001  uudd      -175.433                               1.42
100/020/001  uudddduu  -175.185                               1.47
100/011/002  uudddduu  -175.026                               1.47
100/010/002  uudddduu  -174.109                               1.46
100/020/001  ududdudu  -113.758                               1.40
100/010/001  udud      -113.615                               1.42
100/010/002  ududdudu  -113.559                               1.37
100/011/002  ududdudu  -113.397                               1.38
110/020/001  udududdu  -102.422                               1.48
100/010/001  uduu      -102.336                               1.35

The order that is called the lowest from here on, polymorph F1
udduduud in 200/010/001

Heisenberg fit, E = −Σ J s·s′ over pairs of unit spins within 7.0 Å, polymorph F1: 46 orders, rms energy 109.294 meV, rms miss of an order that is left out 0.458 meV
pair   distance (Å)  pairs a cell  J (meV)  error (meV)
Cr–Cr  2.83–2.83     1             -1.145   0.051
Cr–Cr  2.97–2.97     1             -6.103   0.040
Cr–Cr  5.80–5.80     2             -0.076   0.031
Cr–Cr  6.39–6.39     1             0.020    0.040
Cr–Cr  6.50–6.50     1             0.018    0.040
Cr–Cr  7.00–7.00     2             0.034    0.030
Cr–Ru  3.35–3.35     2             -19.189  0.024
Cr–Ru  3.52–3.52     2             -24.303  0.024
Cr–Ru  5.09–5.09     2             -0.353   0.024
Cr–Ru  5.53–5.53     2             -0.043   0.024
Cr–Ru  5.67–5.67     2             0.101    0.024
Cr–Ru  6.17–6.17     2             -0.100   0.023
Cr–Ru  6.36–6.36     2             -0.011   0.023
Cr–Ru  6.42–6.42     2             0.039    0.023
Cr–Ru  6.48–6.48     2             -0.018   0.023
Ru–Ru  3.25–3.25     1             0.141    0.040
Ru–Ru  4.40–4.40     1             -0.091   0.041
Ru–Ru  5.80–5.80     2             -0.054   0.032
Ru–Ru  6.16–6.16     1             0.083    0.042
Ru–Ru  6.27–6.27     1             -0.215   0.052
Ru–Ru  7.00–7.00     2             -0.005   0.031

Our DFT code, HSE06, polymorph F1, the lowest order, run in supercell 200/010/001
Crystal: 60 atoms, lattice volume = 615.424 Å³
Magnetization: 0.0000 μB (268.0000 up, 268.0000 down)
Absolute magnetization: 16.6279 μB (∫|ρ↑−ρ↓|, with the PAW one-centre terms)
E sigma→0 (E₀):  -122647.452374 eV

Our DFT code, HSE06, polymorph F1, a rival (uudd in 100/010/001), run in supercell 200/010/001
Crystal: 60 atoms, lattice volume = 615.424 Å³
Magnetization: 8.0000 μB (272.0000 up, 264.0000 down)
Absolute magnetization: 16.6312 μB (∫|ρ↑−ρ↓|, with the PAW one-centre terms)
E sigma→0 (E₀):  -122647.404930 eV

That rival above the lowest order, polymorph F1. It is the closest among the orders that fit one supercell with the lowest, kept their moments before the hybrid and differ from it in the fitted pairs' alignments. The hybrid's difference is rounded to a hundredth of a meV
functional  meV a primitive cell
r²SCAN+U    11.788
HSE06       23.720
other orders that lie below that rival in r²SCAN+U and weren't run in HSE06: 3, the nearest within 0.419 meV of the lowest

Classical Monte Carlo on the fitted couplings, without anisotropy, polymorph F1. The order parameter m is the root of the spins' share in their strongest wavevector, and the other columns are the largest cell's. χ is from the net moment's mean square with nothing subtracted, so in a cell with a net moment it grows with the cell
T (K)  m, 576 spins  m, 1536 spins  m, 3840 spins  C (k_B a spin)  χ (μB/T a spin)  net moment / saturation  wavevector
4      0.578         0.587          0.772          0.99            0.00541          0.003                    0.5 0 0
5      0.577         0.552          0.621          0.92            0.00583          0.004                    0.5 0 0
6.56   0.480         0.373          0.455          1.01            0.00538          0.004                    0.5 0.1 0
8.7    0.468         0.321          0.284          0.86            0.00474          0.004                    0.5 0 0
10.8   0.410         0.334          0.277          1.00            0.00577          0.005                    0.5 0.2 0.125
14.3   0.366         0.280          0.228          1.00            0.00538          0.006                    0.5 0.2 0
19     0.332         0.236          0.172          1.14            0.00527          0.007                    0.5 0.1 0

Peaks in that Monte Carlo, polymorph F1
spins  peak of m's variance (K)  maximum of smoothed C (K)  its height (k_B a spin)
576    8.81                      4                          1.16
1536   7.45                      7.04                       1.13
3840   7.65                      8.11                       1.15
peak of m's variance for 8 sets of couplings drawn from the fit's errors, each cooled through half as many temperatures, 576 spins (K): 6.09, 4.74, 4.64, 12.83, 6.18, 6.92, 10.05, 12.54
their standard deviation (K): 3.34
m at the lowest temperature (2 K), from the smallest cell to the largest: 0.685, 0.791, 0.892
the largest cell's strongest wavevector at the 12 temperatures below the peak: 0.5 0 0 at 7; 0.5 0.1 0 at 5
its highest m there: 0.892

The lowest order after its own relaxation in r²SCAN+U+D4, polymorph F1. A supercell has its own k-mesh, so this energy doesn't compare with the primitive cell's
state         atoms  volume (Å³ an atom)  space group  E (eV)         gap (eV)  moments (μB)
lowest order  60     10.245               P-1          -122853.35112  1.484     Cr +2.37,-2.37,-2.37,+2.37 Ru |m| 0.00 to 0.60



Our DFT code, the lowest of the runs with spin–orbit coupling, polymorph F1. Fully relativistic potentials give this energy a zero of its own.
  R²SCAN+U gives a shell that isn't half full too little orbital moment, in an f shell by several times, so its orbital and total
  moments here are unreliable
Magnetization: |M| = 0.0000 μB,  M = (+0.0000, +0.0000, -0.0000) μB
E sigma→0 (E₀):  -122752.510725 eV
--- Hubbard shell moments (per corrected site; Tr N in electrons; μ in μ_B) ---
  shell 0 (Cr): Tr N=4.2145  μ_S=(-0.5493, +1.8961, +2.0929)  μ_L=(+0.0047, -0.0156, -0.0219)  μ=(-0.5447, +1.8805, +2.0710)
  shell 1 (Cr): Tr N=4.2145  μ_S=(+0.5493, -1.8961, -2.0929)  μ_L=(-0.0047, +0.0156, +0.0219)  μ=(+0.5447, -1.8805, -2.0710)
  shell 2 (Ru): Tr N=6.5205  μ_S=(-0.0011, +0.0013, -0.0038)  μ_L=(+0.0000, -0.0001, +0.0013)  μ=(-0.0011, +0.0012, -0.0025)
  shell 3 (Ru): Tr N=6.5205  μ_S=(+0.0011, -0.0013, +0.0038)  μ_L=(-0.0000, +0.0001, -0.0013)  μ=(+0.0011, -0.0012, +0.0025)
  shell 4 (Ru): Tr N=6.5796  μ_S=(+0.0029, -0.0066, -0.0085)  μ_L=(+0.0010, -0.0020, -0.0011)  μ=(+0.0038, -0.0086, -0.0097)
  (the other shells' lines are left out)



Our DFT code, high-frequency dielectric tensor by linear response in HSE06, polymorph F1, and the hybrid's share of exact exchange
  7.029   -0.208   -0.195
 -0.208    5.787    0.321
 -0.195    0.321    5.985
3 / trace = 3 / 18.801 = 0.16
Our DFT code warned that the k-mesh looks too coarse for this response.

On the structure relaxed in r2SCAN+EpsX+D4, polymorph F1 (60 atoms, P-1, 9.943 Å³ an atom). The gaps are between the points of a coarse k-mesh, and so are upper limits
method and order                E (eV)         gap (eV)  net moment (μB)  moments (μB)
r2SCAN+EpsX+D4, lowest order    -122867.7592   2.051     0.0              Cr +2.31,-2.31,-2.31,+2.31 Ru |m| 0.00 to 0.55
r2SCAN+EpsX+D4, parallel spins  -122867.11986  1.989     16.0             O |m| 0.00 to 0.11 Cr +2.33,+2.33,+2.33,+2.33 Ru |m| 0.01 to 0.60
HSE06+D4, lowest order          -122664.17942  1.877     0.0              Cr +2.31,-2.31,-2.31,+2.31 Ru |m| 0.00 to 0.54

The lowest order's own cell after that relaxation, and its moments over 0.3 μB, polymorph F1
a =   2.7180   6.3948  -0.0073  (Å; length 6.948)
b =   1.5057   2.7395   8.1438  (Å; length 8.723)
c =   8.7254  -6.4135   0.0160  (Å; length 10.829)
element  fractional position   moment (μB)
Cr       0.8777 0.4941 0.3796  +2.31
Cr       0.6232 0.5053 0.1205  -2.31
Ru       0.9241 0.8588 0.4255  -0.55
Ru       0.5768 0.1406 0.0747  +0.55
Cr       0.3777 0.4941 0.8796  -2.31
Cr       0.1232 0.5053 0.6205  +2.31
Ru       0.4240 0.8588 0.9255  +0.55
Ru       0.0768 0.1406 0.5747  -0.55

Starting structure, polymorph F3 (state F3-1), as r²SCAN+rVV10 relaxed it
atoms  volume (Å³ an atom)
60     10.328

Our DFT code, linear response in r²SCAN+U, polymorph F3, in a first state, with U in = Cr 4.0 eV, Ru 4.0 eV, cell repeated 1×1×1
Crystal: 60 atoms, lattice volume = 619.650 Å³
Cr (atom 40 and its equivalents): n₀ = 4.1639, χ₀ = -0.2274 eV⁻¹, χ = -0.1216 eV⁻¹, U = 3.825 eV
Cr (atom 41 and its equivalents): n₀ = 4.1918, χ₀ = -0.2220 eV⁻¹, χ = -0.1197 eV⁻¹, U = 3.843 eV
Cr (atom 42 and its equivalents): n₀ = 4.1901, χ₀ = -0.2220 eV⁻¹, χ = -0.1197 eV⁻¹, U = 3.849 eV
Cr (atom 43 and its equivalents): n₀ = 4.1678, χ₀ = -0.2245 eV⁻¹, χ = -0.1207 eV⁻¹, U = 3.829 eV
Ru (atom 48 and its equivalents): n₀ = 6.7026, χ₀ = -0.2973 eV⁻¹, χ = -0.1374 eV⁻¹, U = 3.925 eV
Ru (atom 49 and its equivalents): n₀ = 6.4733, χ₀ = -0.3000 eV⁻¹, χ = -0.1406 eV⁻¹, U = 3.693 eV
Ru (atom 50 and its equivalents): n₀ = 6.4595, χ₀ = -0.2904 eV⁻¹, χ = -0.1400 eV⁻¹, U = 3.605 eV
Ru (atom 51 and its equivalents): n₀ = 6.6995, χ₀ = -0.3135 eV⁻¹, χ = -0.1394 eV⁻¹, U = 4.073 eV
(the other sites' lines are left out, though they count in each element's mean)

Our DFT code, linear response in r²SCAN+U, polymorph F3, in the lowest state of the search below, with U in = Cr 3.84 eV, Ru 3.51 eV, cell repeated 1×1×1
Crystal: 60 atoms, lattice volume = 619.650 Å³
Cr (atom 40 and its equivalents): n₀ = 4.1547, χ₀ = -0.2214 eV⁻¹, χ = -0.1209 eV⁻¹, U = 3.753 eV
Cr (atom 41 and its equivalents): n₀ = 4.1717, χ₀ = -0.2070 eV⁻¹, χ = -0.1178 eV⁻¹, U = 3.652 eV
Cr (atom 42 and its equivalents): n₀ = 4.1728, χ₀ = -0.2070 eV⁻¹, χ = -0.1177 eV⁻¹, U = 3.659 eV
Cr (atom 43 and its equivalents): n₀ = 4.1623, χ₀ = -0.2187 eV⁻¹, χ = -0.1201 eV⁻¹, U = 3.755 eV
Ru (atom 48 and its equivalents): n₀ = 6.7660, χ₀ = -0.3733 eV⁻¹, χ = -0.1516 eV⁻¹, U = 3.633 eV
Ru (atom 49 and its equivalents): n₀ = 6.5374, χ₀ = -0.4343 eV⁻¹, χ = -0.1479 eV⁻¹, U = 4.260 eV
Ru (atom 50 and its equivalents): n₀ = 6.5292, χ₀ = -0.4343 eV⁻¹, χ = -0.1481 eV⁻¹, U = 4.249 eV
Ru (atom 51 and its equivalents): n₀ = 6.7338, χ₀ = -0.3659 eV⁻¹, χ = -0.1484 eV⁻¹, U = 3.656 eV
(the other sites' lines are left out, though they count in each element's mean)



Occupation-matrix control in r²SCAN+U, polymorph F3, Cr with 3 electrons: 12 of 12 starts converged (the shell has 10 high-spin fillings), and the lowest 10 are listed
start                  above lowest (eV an ion)  gap (eV)  moments (μB)
↑ xz xy, ↓ xz          0.0000                    0.00      O |m| 0.00 to 0.18 Cr |m| 2.46 to 2.55 Ru |m| 0.27 to 2.94
↑ xz yz x2-y2, ↓ none  0.0383                    0.14      O |m| 0.00 to 0.20 Cr |m| 2.46 to 2.55 Ru |m| 0.27 to 2.70
↑ z2 x2-y2 xy, ↓ none  0.5900                    0.00      O |m| 0.00 to 0.33 Cr |m| 2.47 to 2.55 Ru |m| 0.33 to 2.91
↑ z2 xz x2-y2, ↓ none  0.5939                    0.00      O |m| 0.00 to 0.33 Cr |m| 2.47 to 2.55 Ru |m| 0.29 to 2.90
↑ z2 yz x2-y2, ↓ none  0.5939                    0.00      O |m| 0.00 to 0.33 Cr |m| 2.47 to 2.55 Ru |m| 0.29 to 2.90
↑ xz yz xy, ↓ none     0.5940                    0.00      O |m| 0.00 to 0.33 Cr |m| 2.47 to 2.55 Ru |m| 0.29 to 2.90
↑ xz x2-y2 xy, ↓ none  0.5940                    0.00      O |m| 0.00 to 0.33 Cr |m| 2.47 to 2.55 Ru |m| 0.29 to 2.90
↑ yz x2-y2 xy, ↓ none  0.5940                    0.00      O |m| 0.00 to 0.33 Cr |m| 2.47 to 2.55 Ru |m| 0.29 to 2.90
↑ z2 xz xy, ↓ none     0.5940                    0.00      O |m| 0.00 to 0.33 Cr |m| 2.47 to 2.55 Ru |m| 0.29 to 2.90
↑ z2 xz yz, ↓ none     0.5940                    0.00      O |m| 0.00 to 0.33 Cr |m| 2.47 to 2.55 Ru |m| 0.29 to 2.90

Occupation-matrix control in r²SCAN+U, polymorph F3, Ru with 6 electrons on five of the cell's twelve Ru ions, over which the whole cell's energy is shared, while the others start as they last ended: 9 of 9 starts converged (the shell has 5 high-spin fillings), and the lowest 9 are listed
start                         above lowest (eV an ion)  gap (eV)  moments (μB)
↑ z2 xz yz x2-y2 xy, ↓ xy     0.0000                    0.05      O |m| 0.00 to 0.20 Cr |m| 2.44 to 2.54 Ru |m| 0.31 to 2.85
↑ z2 xz yz xy, ↓ xz xy        0.0000                    0.05      O |m| 0.00 to 0.20 Cr |m| 2.44 to 2.54 Ru |m| 0.31 to 2.85
↑ xz yz xy, ↓ xz yz xy        0.1692                    0.19      O |m| 0.00 to 0.21 Cr |m| 2.44 to 2.54 Ru |m| 0.28 to 2.92
↑ z2 xz yz, ↓ z2 xz yz        0.2894                    0.00      O |m| 0.00 to 0.21 Cr |m| 2.44 to 2.55 Ru |m| 0.29 to 2.89
↑ z2 xz yz xy, ↓ xz yz        0.8896                    0.00      O |m| 0.00 to 0.21 Cr |m| 2.46 to 2.56 Ru |m| 0.33 to 2.90
↑ z2 xz yz x2-y2 xy, ↓ yz     1.0647                    0.00      O |m| 0.00 to 0.30 Cr |m| 2.47 to 2.56 Ru |m| 0.32 to 2.91
↑ z2 xz yz x2-y2 xy, ↓ xz     1.2973                    0.00      O |m| 0.00 to 0.33 Cr |m| 2.47 to 2.55 Ru |m| 0.33 to 2.91
↑ z2 xz yz x2-y2 xy, ↓ z2     1.3025                    0.00      O |m| 0.00 to 0.34 Cr |m| 2.47 to 2.55 Ru |m| 0.36 to 2.90
↑ z2 xz yz x2-y2 xy, ↓ x2-y2  1.3054                    0.00      O |m| 0.00 to 0.22 Cr |m| 2.47 to 2.55 Ru |m| 0.31 to 2.90

Occupation-matrix control in r²SCAN+U, polymorph F3, Ru with 5 electrons on seven of the cell's twelve Ru ions, over which the whole cell's energy is shared, while the others start as they last ended: 5 of 5 starts converged (the shell has 1 high-spin filling), and the lowest 5 are listed
start                        above lowest (eV an ion)  gap (eV)  moments (μB)
↑ z2 xz yz xy, ↓ yz          0.0000                    0.47      O |m| 0.00 to 0.10 Cr |m| 2.41 to 2.53 Ru |m| 0.33 to 2.56
↑ xz yz xy, ↓ yz xy          0.0000                    0.47      O |m| 0.00 to 0.10 Cr |m| 2.41 to 2.53 Ru |m| 0.33 to 2.56
↑ xz yz xy, ↓ xz xy          0.0066                    0.41      Cr |m| 2.40 to 2.53 Ru |m| 0.32 to 2.56
↑ z2 xz yz xy, ↓ xy          0.8218                    0.32      O |m| 0.00 to 0.15 Cr |m| 2.44 to 2.54 Ru |m| 0.41 to 2.67
↑ z2 xz yz x2-y2 xy, ↓ none  1.7423                    0.00      O |m| 0.00 to 0.35 Cr |m| 2.47 to 2.55 Ru |m| 1.37 to 2.91

U-ramping in r²SCAN+U, polymorph F3
share of U  E (eV)         gap (eV)
0           -122885.29946  0.438
0.1         -122881.43906  0.529
0.2         -122877.62419  0.605
0.4         -122870.11931  0.761
0.6         -122862.80952  0.927
0.8         -122855.83716  1.041
1           -122849.19992  1.072

The routes to the ground state at that U, polymorph F3. Each is named for its start, which the run is free to leave. The fillings tried have the nominal charge's count of electrons, or one within an electron of it. Where none of them beat the state that the search began with, an element's lowest filling is that state's
route                          E (eV)         gap (eV)  moments (μB)
lowest of all                  -122849.43314  1.665     Cr +2.53,+2.40,+2.42,+2.50 Ru |m| 0.44 to 1.01
each element's lowest filling  -122849.17007  0.763     Cr +2.53,+2.41,+2.42,+2.50 Ru |m| 0.01 to 0.89
Our code's search              -122849.43314  1.665     Cr +2.53,+2.40,+2.42,+2.50 Ru |m| 0.44 to 1.01
U-ramping                      -122849.19992  1.072     Cr +2.53,+2.40,+2.42,+2.50 Ru |m| 0.01 to 0.98

Unlike fillings after relaxation of the cell and atoms in r²SCAN+U+D4, polymorph F3. The spin orders are calculated on filling 2
state                      atoms  volume (Å³ an atom)  space group  E (eV)         gap (eV)  moments (μB)
filling 1 (stopped short)  60     10.328               P1           -122855.9694   0.874     Cr +2.53,+2.38,+2.41,+2.52 Ru |m| 0.01 to 1.02
filling 2                  60     10.733               P1           -122858.90578  2.085     Cr +2.55,+2.44,+2.45,+2.56 Ru |m| 0.16 to 1.20
filling 3 (stopped short)  60     10.328               P1           -122855.96939  0.874     Cr +2.53,+2.38,+2.41,+2.52 Ru |m| 0.01 to 1.02

The primitive cell to which the supercells and wavevectors below refer, and its spins, polymorph F3
a =   8.4671  -0.0932  -0.0454  (Å; length 8.468)
b =   2.6839   8.6800   0.0521  (Å; length 9.086)
c =   2.5476  -0.3335   8.7162  (Å; length 9.087)
element  fractional position   moment (μB)
Cr       0.4939 0.1318 0.1232  +2.55
Cr       0.1757 0.8999 0.5120  +2.44
Cr       0.8262 0.1036 0.4841  +2.45
Cr       0.5080 0.3716 0.3722  +2.56
Ru       0.1763 0.4019 0.0082  +0.62
Ru       0.8271 0.6019 0.9833  -0.61
Ru       0.5047 0.8774 0.8737  +0.73
Ru       0.8527 0.4659 0.3427  +1.17
Ru       0.4946 0.6297 0.6194  +0.72
Ru       0.1477 0.0386 0.1543  +1.20
Ru       0.8577 0.7268 0.6035  +1.17
Ru       0.8527 0.9678 0.8433  +1.19
smaller moments, which no order below turns over: Ru +0.23, Ru +0.16, Ru +0.18, Ru +0.17
The search's lowest state had opposed moments. At least one of them, on Ru, is too small in this relaxed state to count among these spins, so every order below may lie above a state that keeps it.







No Monte Carlo for polymorph F3, as the fit doesn't determine the couplings: it misses an order that is left out by over two fifths of the rms energy
range of the orders' energies, a spin, over k_B (K): 205

The lowest order after its own relaxation in r²SCAN+U+D4, polymorph F3
state         atoms  volume (Å³ an atom)  space group  E (eV)         gap (eV)  moments (μB)
lowest order  60     10.744               P1           -122859.07751  1.86      Cr +2.54,+2.45,+2.46,+2.55 Ru |m| 0.16 to 1.20



Our DFT code, the lowest of the runs with spin–orbit coupling, polymorph F3. Fully relativistic potentials give this energy a zero of its own.
  R²SCAN+U gives a shell that isn't half full too little orbital moment, in an f shell by several times, so its orbital and total
  moments here are unreliable
Magnetization: |M| = 13.9879 μB,  M = (+8.9565, +10.6632, +1.3178) μB
E sigma→0 (E₀):  -122758.113055 eV
--- Hubbard shell moments (per corrected site; Tr N in electrons; μ in μ_B) ---
  shell 0 (Cr): Tr N=4.1416  μ_S=(+1.9097, +2.2722, +0.2862)  μ_L=(-0.0185, -0.0236, -0.0015)  μ=(+1.8912, +2.2486, +0.2847)
  shell 1 (Cr): Tr N=4.1511  μ_S=(+1.8721, +2.2277, +0.2804)  μ_L=(-0.0157, -0.0187, +0.0012)  μ=(+1.8564, +2.2090, +0.2817)
  shell 2 (Cr): Tr N=4.1475  μ_S=(+1.8753, +2.2321, +0.2807)  μ_L=(-0.0165, -0.0182, +0.0010)  μ=(+1.8589, +2.2139, +0.2817)
  shell 3 (Cr): Tr N=4.1422  μ_S=(+1.9188, +2.2835, +0.2874)  μ_L=(-0.0181, -0.0228, -0.0014)  μ=(+1.9006, +2.2607, +0.2860)
  shell 4 (Ru): Tr N=6.6568  μ_S=(+0.9955, +1.1900, +0.1463)  μ_L=(+0.1244, +0.1420, +0.0273)  μ=(+1.1199, +1.3320, +0.1736)
  (the other shells' lines are left out)

Our DFT code, high-frequency dielectric response in HSE06, polymorph F3
The run gave no tensor, so it sets no share of exact exchange, and the final method is HSE06+D4.



Our DFT code, HSE06+D4, polymorph F3: the lowest order once more, with slower mixing and whole bands filled, since none of the final hybrid runs ended in it. It is on the structure that r²SCAN+U+D4 relaxed, at 500 eV and on a 2×2×2 k-mesh
Crystal: 60 atoms, lattice volume = 644.617 Å³
Magnetization: 14.0000 μB (275.0000 up, 261.0000 down)
Absolute magnetization: 26.0599 μB (∫|ρ↑−ρ↓|, with the PAW one-centre terms)
E sigma→0 (E₀):  -122662.076877 eV
gap on that mesh (eV): 1.685
element  moment in r²SCAN+U (μB)  in HSE06 (μB)
Cr       +2.54                    +2.51
Cr       +2.45                    +2.43
Cr       +2.46                    +2.44
Cr       +2.55                    +2.52
Ru       +1.13                    +0.83
Ru       -0.61                    -0.60
Ru       -0.64                    -0.62
Ru       +0.16                    +0.37
Ru       +0.71                    +0.69
Ru       +1.17                    +1.00
Ru       -0.17                    -0.39
Ru       +0.73                    +0.71
Ru       +1.20                    +1.02
Ru       -1.13                    -0.83
Ru       -1.17                    -0.99
Ru       +0.17                    +0.37

Starting structure, polymorph S32, as r²SCAN+rVV10 relaxed it
atoms  volume (Å³ an atom)
30     10.093

Our DFT code, linear response in r²SCAN+U, polymorph S32, in a first state, with U in = Cr 4.0 eV, Ru 4.0 eV, cell repeated 2×1×1
Crystal: 60 atoms, lattice volume = 605.610 Å³
Cr (atom 20 and its equivalents): n₀ = 4.2082, χ₀ = -0.2003 eV⁻¹, χ = -0.1154 eV⁻¹, U = 3.669 eV
Ru (atom 24 and its equivalents): n₀ = 6.4214, χ₀ = -0.2997 eV⁻¹, χ = -0.1366 eV⁻¹, U = 3.974 eV
Ru (atom 26 and its equivalents): n₀ = 5.9975, χ₀ = -0.2368 eV⁻¹, χ = -0.1437 eV⁻¹, U = 2.700 eV
Ru (atom 28 and its equivalents): n₀ = 6.6004, χ₀ = -0.2855 eV⁻¹, χ = -0.1339 eV⁻¹, U = 3.961 eV

Our DFT code, linear response in r²SCAN+U, polymorph S32, in the lowest state of the search below, with U in = Cr 3.67 eV, Ru 3.54 eV, cell repeated 2×1×1
Crystal: 60 atoms, lattice volume = 605.610 Å³
Cr (atom 20 and its equivalents): n₀ = 4.2115, χ₀ = -0.2029 eV⁻¹, χ = -0.1163 eV⁻¹, U = 3.668 eV
Ru (atom 24 and its equivalents): n₀ = 6.3909, χ₀ = -0.2987 eV⁻¹, χ = -0.1393 eV⁻¹, U = 3.825 eV
Ru (atom 26 and its equivalents): n₀ = 6.5179, χ₀ = -0.3147 eV⁻¹, χ = -0.1463 eV⁻¹, U = 3.651 eV
Ru (atom 28 and its equivalents): n₀ = 6.5989, χ₀ = -0.2916 eV⁻¹, χ = -0.1370 eV⁻¹, U = 3.869 eV



Occupation-matrix control in r²SCAN+U, polymorph S32, Cr with 3 electrons: 12 of 12 starts converged (the shell has 10 high-spin fillings), and the lowest 10 are listed
start                  above lowest (eV an ion)  gap (eV)  moments (μB)
↑ xz yz xy, ↓ none     0.0000                    1.69      Cr +2.37,+2.37 Ru |m| 0.56 to 0.80
↑ z2 xz yz, ↓ none     0.0000                    1.69      Cr +2.37,+2.37 Ru |m| 0.56 to 0.80
↑ xz yz x2-y2, ↓ none  0.0000                    1.69      Cr +2.37,+2.37 Ru |m| 0.56 to 0.80
↑ xz x2-y2 xy, ↓ none  0.0000                    1.69      Cr +2.37,+2.37 Ru |m| 0.56 to 0.80
↑ yz x2-y2 xy, ↓ none  0.0000                    1.69      Cr +2.37,+2.37 Ru |m| 0.56 to 0.80
↑ z2 xz x2-y2, ↓ none  0.0000                    1.69      Cr +2.37,+2.37 Ru |m| 0.56 to 0.80
↑ xz yz, ↓ xz          1.1797                    1.70      Cr +0.81,+0.81 Ru |m| 0.55 to 0.79
↑ xz yz, ↓ yz          1.1895                    1.65      Cr +0.81,+0.81 Ru |m| 0.55 to 0.79
↑ z2 yz xy, ↓ none     1.8868                    0.59      Cr +2.35,+2.35 Ru |m| 0.56 to 0.80
↑ z2 yz x2-y2, ↓ none  1.8868                    0.58      Cr +2.35,+2.35 Ru |m| 0.56 to 0.80

Occupation-matrix control in r²SCAN+U, polymorph S32, Ru with 5 electrons: 5 of 5 starts converged (the shell has 1 high-spin filling), and the lowest 5 are listed
start                        above lowest (eV an ion)  gap (eV)  moments (μB)
↑ z2 xz yz x2-y2 xy, ↓ none  0.0000                    1.69      Cr +2.37,+2.37 Ru |m| 0.56 to 0.80
↑ z2 xz yz xy, ↓ yz          0.0000                    1.68      Cr +2.37,+2.37 Ru |m| 0.56 to 0.80
↑ xz yz xy, ↓ yz xy          0.0000                    1.69      Cr +2.37,+2.37 Ru |m| 0.56 to 0.80
↑ z2 xz yz xy, ↓ xy          0.0108                    1.70      Cr +2.37,+2.37 Ru |m| 0.59 to 0.78
↑ xz yz xy, ↓ xz xy          0.0108                    1.70      Cr +2.37,+2.37 Ru |m| 0.59 to 0.78

U-ramping in r²SCAN+U, polymorph S32
share of U  E (eV)        gap (eV)
0           -61442.56338  0.216
0.1         -61440.56921  0.334
0.2         -61438.60035  0.451
0.4         -61434.72552  0.65
0.6         -61430.92614  0.816
0.8         -61427.19165  0.93
1           -61423.51694  1.016

The routes to the ground state at that U, polymorph S32. Each is named for its start, which the run is free to leave. The fillings tried have the nominal charge's count of electrons, or one within an electron of it. Where none of them beat the state that the search began with, an element's lowest filling is that state's
route                          E (eV)        gap (eV)  moments (μB)
lowest of all                  -61424.13593  1.949     Cr +2.37,+2.37 Ru -0.51,-0.51,+0.55,+0.55,+0.64,+0.64
each element's lowest filling  -61423.62116  1.686     Cr +2.37,+2.37 Ru +0.56,+0.56,+0.80,+0.80,+0.66,+0.66
Our code's search              -61424.13593  1.949     Cr +2.37,+2.37 Ru -0.51,-0.51,+0.55,+0.55,+0.64,+0.64
U-ramping                      -61423.51694  1.016     Cr +2.37,+2.37 Ru +0.01,+0.01,+0.00,+0.00,+0.64,+0.64

Unlike fillings after relaxation of the cell and atoms in r²SCAN+U+D4, polymorph S32. The spin orders are calculated on filling 2
state      atoms  volume (Å³ an atom)  space group  E (eV)        gap (eV)  moments (μB)
filling 1  30     10.407               P-1          -61428.42534  2.302     Cr +2.39,+2.39 Ru +0.65,+0.65,+0.73,+0.73,+0.65,+0.65
filling 2  30     10.404               P-1          -61428.43694  2.279     Cr +2.39,+2.39 Ru +0.69,+0.69,+0.65,+0.65,+0.65,+0.65
filling 3  30     10.374               P-1          -61426.11921  2.252     Cr +0.81,+0.81 Ru -0.61,-0.61,+0.63,+0.63,+0.63,+0.63

The same in HSE06+D4, polymorph S32
state      E (eV)        gap (eV)  moments (μB)
filling 2  -61331.09439  1.487     Cr +2.38,+2.38 Ru +0.68,+0.68,+0.63,+0.63,+0.62,+0.62
filling 3  -61329.26925  1.671     Cr +0.82,+0.82 Ru -0.55,-0.55,+0.57,+0.57,+0.59,+0.59

The primitive cell to which the supercells and wavevectors below refer, and its spins, polymorph S32
a =   5.9361   0.0338   0.0132  (Å; length 5.936)
b =  -2.9209   6.3491   0.0179  (Å; length 6.989)
c =  -1.5550  -2.5878   8.2468  (Å; length 8.782)
element  fractional position   moment (μB)
Cr       0.7439 0.0018 0.4950  +2.39
Cr       0.2565 0.9984 0.5044  +2.39
Ru       0.9158 0.4969 0.1670  +0.69
Ru       0.0846 0.5033 0.8324  +0.69
Ru       0.5738 0.4799 0.8328  +0.65
Ru       0.4266 0.5202 0.1666  +0.65
Ru       0.6425 0.9906 0.8566  +0.65
Ru       0.3579 0.0096 0.1428  +0.65

Collinear spin orders in r²SCAN+U, polymorph S32: the lowest 14 of 50, each against parallel spins in its own supercell (rows of the matrix on the primitive cell)
supercell    spins             above parallel (meV a primitive cell)  gap (eV)
100/010/001  uudduudd          -151.963                               2.17
100/020/001  duududduudduduud  -150.887                               2.25
100/020/001  dduduuuudddduuuu  -150.290                               2.10
100/010/001  uuuudddd          -150.074                               2.07
100/010/001  uuuddddd          -149.432                               2.12
100/020/001  uduuududduuddddu  -146.585                               2.15
100/010/002  dduuuuuuuudddddd  -145.371                               2.33
100/010/001  uuuuuudd          -144.185                               2.14
100/010/001  uudddddd          -137.799                               2.20
101/011/002  ududduduudduudud  -128.524                               2.44
100/020/001  duduudduududdudd  -122.599                               2.19
101/011/002  duududduudduduud  -106.826                               2.28
101/010/002  dddduuuuuuuudddd  -105.971                               2.24
110/020/001  duududduudduduud  -105.769                               2.30

The order that is called the lowest from here on, polymorph S32
uudduudd in 100/010/001

Orders of polymorph S32 that are left out of that ranking and of the fit
supercell    spins             above parallel (meV a primitive cell)  why
101/010/002  dduududduudduduu  -34.935                                A shell's filling changed, in it or in its cell's parallel start.
101/010/002  dduuuudddddddduu  -162.270                               A shell's filling changed, in it or in its cell's parallel start.
101/010/002  dddddduuuudduudd  -166.275                               A shell's filling changed, in it or in its cell's parallel start.
110/020/001  udduudduduudduud  -83.368                                A shell's filling changed, in it or in its cell's parallel start.
110/020/001  uuuuuudddddddduu  -152.185                               A shell's filling changed, in it or in its cell's parallel start.
110/020/001  duuuudduudduduud  -137.532                               A shell's filling changed, in it or in its cell's parallel start.
101/011/002  duudduududududdu  -31.713                                A shell's filling changed, in it or in its cell's parallel start.
110/020/001  duduudduudduduud  -170.806                               A shell's filling changed, in it or in its cell's parallel start.
